# More states and competing phases in DFT: Rb9Ca5Sn4H27

DFT here is VASP in r²SCAN+rVV10.

S11, as DFT relaxed it:
P1; a 5.928, b 9.183, c 17.605, α 78.0, β 89.4, γ 72.3
Rb 0.961 0.146 0.819
Rb 0.239 0.646 0.034
Rb 0.928 0.244 0.071
Rb 0.508 0.060 0.176
Rb 0.747 0.633 0.169
Rb 0.758 0.616 0.862
Rb 0.331 0.350 0.510
Rb 0.998 0.041 0.528
Rb 0.728 0.651 0.606
Ca 0.591 0.938 0.404
Ca 0.952 0.207 0.293
Ca 0.346 0.400 0.282
Ca 0.109 0.778 0.326
Ca 0.706 0.546 0.399
Sn 0.431 0.303 0.940
Sn 0.587 0.958 0.967
Sn 0.343 0.460 0.728
Sn 0.175 0.794 0.732
H 0.030 0.244 0.636
H 0.130 0.311 0.920
H 0.401 0.761 0.424
H 0.396 0.924 0.045
H 0.468 0.813 0.725
H 0.592 0.085 0.645
H 0.052 0.440 0.746
H 0.370 0.310 0.041
H 0.775 0.565 0.025
H 0.335 0.147 0.332
H 0.132 0.332 0.197
H 0.818 0.936 0.039
H 0.667 0.296 0.375
H 0.120 0.170 0.657
H 0.978 0.443 0.322
H 0.645 0.325 0.206
H 0.230 0.657 0.216
H 0.813 0.390 0.518
H 0.581 0.156 0.662
H 0.350 0.544 0.367
H 0.700 0.791 0.305
H 0.259 0.522 0.624
H 0.054 0.005 0.229
H 0.523 0.997 0.520
H 0.898 0.703 0.441
H 0.927 0.990 0.376
H 0.194 0.768 0.837
Rb has 5 to 10 H at 2.73–3.56 Å; Ca has 6 or 7 H at 2.17–2.50 Å; Sn has 2 H at 1.80–1.84 Å; H–H contacts of 0.75 Å.

The relaxation of S11 on the coarser k-mesh, printed by the script:
step   energy/eV  volume/Å³  force/(eV/Å)  pressure/GPa  cycles
   1  -404.57468    886.625        0.1696         0.205      17
   2  -404.56884    904.473        0.1772        -0.081       5
   3  -404.58858    892.492        0.2772        -0.086       5
   4  -404.57329    895.408        0.4351        -0.217       5
   5   -404.5868    893.106        0.0757         -0.09       5
   6  -404.58821    891.945        0.2744        -0.006      32
   7  -404.59011    892.018        0.1004        -0.039       5
   8   -404.5901    892.018        0.1001        -0.051      23
   9  -404.57308    874.293        0.1068         0.251      30
  10  -404.56001    891.724        1.2603        -0.115       5
  11  -404.59124     891.33        0.1513        -0.052      29
  12  -404.59246    891.318        0.1118        -0.042      32
  13  -404.59312    891.399        0.0502        -0.036      32
  14  -404.59349    892.286        0.0743        -0.068      46
  15  -404.59365    891.655        0.0361        -0.047      34

VASP's OSZICAR for S11, on the final 4×3×2 k-mesh:
       N       E                     dE             d eps       ncg     rms          rms(c)
DAV:   1    -0.404449596012E+03   -0.40445E+03   -0.12592E+01  8290   0.203E+01    0.164E+02
DAV:   2    -0.404632936825E+03   -0.18334E+00   -0.32831E+00  8960   0.107E+01    0.102E+02
DAV:   3    -0.404569527976E+03    0.63409E-01   -0.54826E-01  8960   0.660E+00    0.719E+00
DAV:   4    -0.404586863802E+03   -0.17336E-01   -0.21304E-01  8960   0.343E+00    0.958E+00
DAV:   5    -0.404591901250E+03   -0.50374E-02   -0.77101E-02  8960   0.215E+00    0.430E+00
DAV:   6    -0.404593074283E+03   -0.11730E-02   -0.23452E-02  8960   0.128E+00    0.320E+00
DAV:   7    -0.404594195162E+03   -0.11209E-02   -0.14890E-02  8960   0.804E-01    0.285E+00
DAV:   8    -0.404594630467E+03   -0.43530E-03   -0.65943E-03  8960   0.680E-01    0.157E+00
DAV:   9    -0.404594799965E+03   -0.16950E-03   -0.26369E-03  8960   0.383E-01    0.723E-01
DAV:  10    -0.404594868272E+03   -0.68307E-04   -0.15105E-03  8960   0.332E-01    0.881E-01
DAV:  11    -0.404594943258E+03   -0.74986E-04   -0.87913E-04  8960   0.200E-01    0.505E-02
DAV:  12    -0.404594984440E+03   -0.41181E-04   -0.41216E-04  8300   0.172E-01    0.360E-02
DAV:  13    -0.404595000495E+03   -0.16055E-04   -0.19371E-04  6500   0.109E-01    0.289E-02
DAV:  14    -0.404595009293E+03   -0.87979E-05   -0.10545E-04  6100   0.954E-02
   1 F= -.40459501E+03 E0= -.40459501E+03  d E =-.164168E-29

S20, as DFT relaxed it:
P1; a 6.664, b 10.089, c 13.785, α 106.0, β 98.1, γ 97.8
Rb 0.035 0.217 0.878
Rb 0.844 0.373 0.166
Rb 0.241 0.585 0.747
Rb 0.084 0.198 0.511
Rb 0.424 0.033 0.001
Rb 0.639 0.414 0.447
Rb 0.395 0.523 0.171
Rb 0.536 0.968 0.600
Rb 0.889 0.789 0.077
Ca 0.666 0.069 0.267
Ca 0.807 0.803 0.365
Ca 0.309 0.890 0.321
Ca 0.173 0.175 0.234
Ca 0.161 0.608 0.414
Sn 0.036 0.854 0.660
Sn 0.698 0.357 0.708
Sn 0.786 0.825 0.817
Sn 0.589 0.419 0.910
H 0.303 0.966 0.176
H 0.246 0.420 0.312
H 0.825 0.067 0.134
H 0.922 0.249 0.333
H 0.504 0.670 0.547
H 0.454 0.241 0.653
H 0.598 0.242 0.915
H 0.852 0.472 0.979
H 0.162 0.248 0.084
H 0.826 0.787 0.550
H 0.996 0.031 0.668
H 0.328 0.759 0.057
H 0.583 0.818 0.228
H 0.513 0.233 0.216
H 0.386 0.133 0.366
H 0.597 0.495 0.673
H 0.114 0.504 0.535
H 0.978 0.956 0.916
H 0.821 0.580 0.351
H 0.666 0.996 0.415
H 0.463 0.730 0.388
H 0.915 0.693 0.848
H 0.310 0.700 0.008
H 0.422 0.629 0.566
H 0.070 0.684 0.250
H 0.987 0.970 0.299
H 0.146 0.851 0.447
Rb has 4 to 10 H at 2.68–3.38 Å; Ca has 7 or 8 H at 2.20–2.70 Å; Sn has 2 H at 1.78–1.82 Å; H–H contacts of 0.76 Å.

The relaxation of S20 on the coarser k-mesh, printed by the script:
step   energy/eV  volume/Å³  force/(eV/Å)  pressure/GPa  cycles
   1  -404.64796    861.887        0.1644         0.216      20
   2  -404.64397    879.234        0.1775        -0.096       5
   3  -404.67039    867.738         0.081         -0.06       5
   4  -404.66329    870.325        0.3859         -0.15      37
   5  -404.67361    868.518        0.1264        -0.076       5
   6  -404.67594    867.146        0.1101        -0.064       5
   7  -404.67594    867.145        0.1102        -0.059      14
   8   -404.6598    849.912        0.1162          0.26       5
   9  -404.67666    865.989        0.2972        -0.075      30
  10  -404.67935     865.39        0.0722        -0.058      32
  11   -404.6806    864.732        0.0479        -0.034      29
  12  -404.68085    865.557        0.0407        -0.042      36
  13  -404.68107    866.589        0.0056        -0.075      30

VASP's OSZICAR for S20, on the final 4×3×2 k-mesh:
       N       E                     dE             d eps       ncg     rms          rms(c)
DAV:   1    -0.404608030634E+03   -0.40461E+03   -0.91365E+00  8100   0.158E+01    0.104E+02
DAV:   2    -0.404693820621E+03   -0.85790E-01   -0.20079E+00  8960   0.101E+01    0.673E+01
DAV:   3    -0.404650146475E+03    0.43674E-01   -0.45408E-01  8960   0.681E+00    0.128E+01
DAV:   4    -0.404658293126E+03   -0.81467E-02   -0.18208E-01  8960   0.223E+00    0.860E+00
DAV:   5    -0.404661219105E+03   -0.29260E-02   -0.55150E-02  8960   0.193E+00    0.380E+00
DAV:   6    -0.404661020193E+03    0.19891E-03   -0.18534E-02  8960   0.987E-01    0.278E-01
DAV:   7    -0.404661613197E+03   -0.59300E-03   -0.87427E-03  8960   0.748E-01    0.544E-01
DAV:   8    -0.404661889737E+03   -0.27654E-03   -0.39126E-03  8960   0.480E-01    0.461E-01
DAV:   9    -0.404661870475E+03    0.19263E-04   -0.19776E-03  8960   0.414E-01    0.374E-01
DAV:  10    -0.404661985163E+03   -0.11469E-03   -0.13063E-03  8960   0.238E-01    0.406E-01
DAV:  11    -0.404662046533E+03   -0.61371E-04   -0.59913E-04  8960   0.219E-01    0.407E-01
DAV:  12    -0.404662066436E+03   -0.19903E-04   -0.31082E-04  8660   0.132E-01    0.186E-01
DAV:  13    -0.404662077198E+03   -0.10762E-04   -0.14482E-04  6990   0.112E-01    0.546E-02
DAV:  14    -0.404662084935E+03   -0.77373E-05   -0.59647E-05  5330   0.745E-02
   1 F= -.40466208E+03 E0= -.40466208E+03  d E =-.843368E-23

S86, as DFT relaxed it:
P1; a 6.665, b 10.040, c 13.774, α 106.1, β 98.1, γ 97.7
Rb 0.042 0.215 0.878
Rb 0.852 0.374 0.165
Rb 0.248 0.596 0.750
Rb 0.087 0.203 0.514
Rb 0.433 0.036 0.003
Rb 0.643 0.423 0.450
Rb 0.406 0.524 0.173
Rb 0.520 0.976 0.605
Rb 0.899 0.791 0.082
Ca 0.675 0.074 0.271
Ca 0.818 0.806 0.369
Ca 0.320 0.893 0.324
Ca 0.181 0.178 0.236
Ca 0.164 0.607 0.413
Sn 0.962 0.830 0.637
Sn 0.705 0.365 0.709
Sn 0.794 0.830 0.825
Sn 0.592 0.421 0.911
H 0.312 0.968 0.178
H 0.253 0.421 0.312
H 0.834 0.070 0.137
H 0.930 0.255 0.335
H 0.499 0.678 0.556
H 0.459 0.250 0.652
H 0.602 0.241 0.912
H 0.856 0.473 0.980
H 0.169 0.249 0.084
H 0.228 0.848 0.692
H 0.991 0.021 0.664
H 0.337 0.762 0.059
H 0.593 0.822 0.232
H 0.520 0.236 0.217
H 0.395 0.137 0.369
H 0.606 0.506 0.677
H 0.130 0.506 0.538
H 0.000 0.954 0.919
H 0.826 0.580 0.348
H 0.673 0.999 0.420
H 0.472 0.730 0.391
H 0.916 0.690 0.848
H 0.322 0.701 0.010
H 0.411 0.634 0.569
H 0.081 0.687 0.253
H 0.997 0.975 0.303
H 0.158 0.853 0.450
Rb has 5 to 10 H at 2.66–3.38 Å; Ca has 6 or 8 H at 2.20–2.69 Å; Sn has 2 H at 1.78–1.83 Å; H–H contacts of 0.76 Å.

The relaxation of S86 on the coarser k-mesh, printed by the script:
step   energy/eV  volume/Å³  force/(eV/Å)  pressure/GPa  cycles
   1  -404.59518    858.629        0.1952          0.21       5
   2  -404.58688    875.911        0.1926        -0.098       5
   3  -404.62232    863.107        0.1475         -0.08      49
   4  -404.59839    863.934        0.7776        -0.189       5
   5  -404.61425    863.009        0.1563        -0.103      35
   6  -404.62232    863.107        0.1474        -0.075      17
   7  -404.60529    845.953        0.1469         0.241      41
   8  -404.62982    862.552        0.1108        -0.056       5
   9  -404.63124    862.421         0.081        -0.058      48
  10  -404.63215    862.052         0.031        -0.048       5

VASP's OSZICAR for S86, on the final 4×3×2 k-mesh:
       N       E                     dE             d eps       ncg     rms          rms(c)
DAV:   1    -0.404722324695E+03   -0.40472E+03   -0.94048E+00  8490   0.167E+01    0.903E+01
DAV:   2    -0.404769617796E+03   -0.47293E-01   -0.29933E+00  8910   0.969E+00    0.644E+01
DAV:   3    -0.404618015883E+03    0.15160E+00   -0.96071E-01  8560   0.125E+01    0.344E+01
DAV:   4    -0.404613417044E+03    0.45988E-02   -0.46598E-01  8870   0.357E+00    0.101E+01
DAV:   5    -0.404653772067E+03   -0.40355E-01   -0.20404E-01  8960   0.275E+00    0.304E+01
DAV:   6    -0.404650398326E+03    0.33737E-02   -0.90064E-02  8960   0.243E+00    0.335E+01
DAV:   7    -0.404616680988E+03    0.33717E-01   -0.38518E-02  8930   0.182E+00    0.160E+01
DAV:   8    -0.404615877605E+03    0.80338E-03   -0.23416E-02  8810   0.660E-01    0.118E+01
DAV:   9    -0.404616156728E+03   -0.27912E-03   -0.48379E-03  8960   0.521E-01    0.113E+01
DAV:  10    -0.404615770492E+03    0.38624E-03   -0.24376E-03  8960   0.336E-01    0.971E+00
DAV:  11    -0.404615783522E+03   -0.13030E-04   -0.11763E-03  8960   0.291E-01    0.972E+00
DAV:  12    -0.404614665100E+03    0.11184E-02   -0.11210E-02  8770   0.332E-01    0.294E+00
DAV:  13    -0.404614828140E+03   -0.16304E-03   -0.34819E-03  8660   0.412E-01    0.205E+00
DAV:  14    -0.404614883495E+03   -0.55355E-04   -0.11998E-03  8270   0.235E-01    0.135E+00
DAV:  15    -0.404614868126E+03    0.15370E-04   -0.43200E-04  6990   0.178E-01    0.446E-01
DAV:  16    -0.404614889078E+03   -0.20952E-04   -0.19307E-04  6280   0.760E-02    0.536E-01
DAV:  17    -0.404614895509E+03   -0.64310E-05   -0.78772E-05  5680   0.111E-01
   1 F= -.40461490E+03 E0= -.40461490E+03  d E =-.113209E-24

S617, as DFT relaxed it:
P1; a 4.564, b 13.495, c 14.315, α 89.4, β 83.8, γ 89.7
Rb 0.925 0.312 0.993
Rb 0.917 0.016 0.974
Rb 0.924 0.599 0.984
Rb 0.016 0.961 0.685
Rb 0.038 0.323 0.647
Rb 0.025 0.648 0.672
Rb 0.866 0.978 0.271
Rb 0.132 0.293 0.375
Rb 0.138 0.685 0.352
Ca 0.481 0.470 0.812
Ca 0.489 0.151 0.804
Ca 0.467 0.807 0.845
Ca 0.585 0.494 0.501
Ca 0.568 0.819 0.522
Sn 0.599 0.117 0.513
Sn 0.374 0.167 0.154
Sn 0.631 0.492 0.225
Sn 0.403 0.810 0.097
H 0.378 0.891 0.997
H 0.446 0.165 0.957
H 0.427 0.452 0.968
H 0.993 0.144 0.796
H 0.474 0.640 0.829
H 0.478 0.980 0.820
H 0.967 0.811 0.844
H 0.981 0.472 0.812
H 0.493 0.310 0.776
H 0.649 0.145 0.635
H 0.518 0.809 0.684
H 0.534 0.494 0.656
H 0.545 0.986 0.558
H 0.584 0.326 0.503
H 0.573 0.657 0.511
H 0.065 0.819 0.531
H 0.209 0.135 0.540
H 0.086 0.491 0.497
H 0.245 0.482 0.266
H 0.366 0.119 0.277
H 0.623 0.822 0.368
H 0.300 0.042 0.122
H 0.763 0.141 0.137
H 0.800 0.818 0.072
H 0.691 0.369 0.267
H 0.681 0.542 0.341
H 0.407 0.713 0.010
Rb has 5 to 12 H at 2.69–3.35 Å; Ca has 6 or 7 H at 2.18–2.66 Å; Sn has 3 H at 1.79–1.88 Å.

The relaxation of S617 on the coarser k-mesh, printed by the script:
step   energy/eV  volume/Å³  force/(eV/Å)  pressure/GPa  cycles
   1  -404.01555     876.54        0.2006         0.236      18
   2  -404.00992    894.182        0.1994        -0.064       5
   3  -404.04375    880.757        0.0266        -0.028      42
   4  -404.11032    880.757        0.1015        -0.052      18
   5  -404.09558    863.252        0.0992         0.273      25
   6  -404.12578    878.274        0.0487        -0.059      34
   7  -404.12992    876.449        0.0285        -0.013      24

VASP's OSZICAR for S617, on the final 5×2×2 k-mesh:
       N       E                     dE             d eps       ncg     rms          rms(c)
DAV:   1    -0.404046523688E+03   -0.40405E+03   -0.12008E+01  6957   0.154E+01    0.154E+02
DAV:   2    -0.404194193871E+03   -0.14767E+00   -0.32319E+00  7632   0.122E+01    0.963E+01
DAV:   3    -0.404102322720E+03    0.91871E-01   -0.58252E-01  7515   0.637E+00    0.911E+00
DAV:   4    -0.404123158648E+03   -0.20836E-01   -0.27989E-01  7632   0.239E+00    0.978E+00
DAV:   5    -0.404137492104E+03   -0.14333E-01   -0.10870E-01  7632   0.223E+00    0.182E+01
DAV:   6    -0.404132398643E+03    0.50935E-02   -0.46654E-02  7623   0.153E+00    0.135E+01
DAV:   7    -0.404131203370E+03    0.11953E-02   -0.18079E-02  7632   0.813E-01    0.102E+01
DAV:   8    -0.404130401331E+03    0.80204E-03   -0.65780E-03  7632   0.594E-01    0.740E+00
DAV:   9    -0.404129886915E+03    0.51442E-03   -0.30930E-03  7623   0.386E-01    0.429E+00
DAV:  10    -0.404129786354E+03    0.10056E-03   -0.15920E-03  7632   0.283E-01    0.271E+00
DAV:  11    -0.404129837228E+03   -0.50874E-04   -0.92172E-04  7632   0.192E-01    0.188E+00
DAV:  12    -0.404129856607E+03   -0.19378E-04   -0.61010E-04  7065   0.171E-01    0.106E+00
DAV:  13    -0.404129882656E+03   -0.26049E-04   -0.45710E-04  6066   0.122E-01    0.108E-01
DAV:  14    -0.404129902692E+03   -0.20036E-04   -0.26493E-04  5823   0.113E-01    0.377E-02
DAV:  15    -0.404129911163E+03   -0.84713E-05   -0.12053E-04  4716   0.810E-02
   1 F= -.40412991E+03 E0= -.40412991E+03  d E =-.192680E-31

S1823, as DFT relaxed it:
P1; a 4.618, b 13.330, c 13.387, α 90.8, β 90.1, γ 90.1
Rb 0.037 0.319 0.024
Rb 0.021 0.050 0.647
Rb 0.019 0.692 0.012
Rb 0.002 0.983 0.359
Rb 0.025 0.377 0.344
Rb 0.027 0.676 0.355
Rb 0.026 0.020 0.034
Rb 0.020 0.337 0.690
Rb 0.041 0.654 0.695
Ca 0.527 0.516 0.173
Ca 0.522 0.182 0.207
Ca 0.521 0.843 0.183
Ca 0.523 0.844 0.552
Ca 0.533 0.862 0.828
Sn 0.519 0.504 0.523
Sn 0.489 0.179 0.464
Sn 0.545 0.146 0.848
Sn 0.498 0.500 0.864
H 0.526 0.853 0.006
H 0.501 0.168 0.040
H 0.494 0.508 0.002
H 0.022 0.184 0.206
H 0.522 0.680 0.153
H 0.531 0.009 0.189
H 0.022 0.840 0.185
H 0.026 0.517 0.167
H 0.529 0.350 0.168
H 0.474 0.100 0.353
H 0.521 0.824 0.361
H 0.533 0.534 0.337
H 0.532 0.007 0.508
H 0.527 0.276 0.359
H 0.467 0.640 0.521
H 0.023 0.829 0.536
H 0.878 0.175 0.466
H 0.906 0.519 0.510
H 0.580 0.516 0.664
H 0.550 0.185 0.713
H 0.541 0.759 0.697
H 0.032 0.845 0.845
H 0.162 0.175 0.849
H 0.512 0.945 0.691
H 0.643 0.274 0.875
H 0.889 0.507 0.868
H 0.482 0.638 0.864
Rb has 7 to 12 H at 2.67–3.55 Å; Ca has 5 to 7 H at 2.16–2.57 Å; Sn has 3 H at 1.80–1.94 Å.

The relaxation of S1823 on the coarser k-mesh, printed by the script:
step   energy/eV  volume/Å³  force/(eV/Å)  pressure/GPa  cycles
   1  -403.78217    827.175        0.2375         0.278      18
   2   -403.7593    810.734        0.2493         0.635      60
   3  -403.84929    827.063         0.094         0.031      29
   4  -403.86945    825.813        0.0643        -0.054       5
   5  -403.87515    825.598        0.0701         -0.11      31
   6  -403.87742    824.797         0.046        -0.094      28
   7  -403.87838    823.822        0.0143        -0.045       5
   8  -403.88569    823.822        0.1528        -0.027      17
   9  -403.86401    807.449        0.1428         0.351       5
  10  -403.87852    823.822        0.0165        -0.038      12
  11  -403.85846     807.45        0.0479         0.333      25
  12  -403.87909    823.739        0.0086        -0.042       5
  13  -403.88573    823.739        0.1423        -0.022       5
  14  -403.86395    807.368        0.1326         0.346       5
  15   -403.8791    823.739        0.0094        -0.045      19
  16  -403.85876    807.367         0.044         0.324      22
  17  -403.87913    824.136        0.0138        -0.045      43
  18  -403.88573    824.136        0.1362        -0.049      18
  19  -403.86485    807.757        0.1287         0.333      40
  20  -403.90418    823.876        0.0358        -0.049      26

VASP's OSZICAR for S1823, on the final 5×2×2 k-mesh:
       N       E                     dE             d eps       ncg     rms          rms(c)
DAV:   1    -0.403776037217E+03   -0.40378E+03   -0.13296E+01  6975   0.180E+01    0.181E+02
DAV:   2    -0.403966161302E+03   -0.19012E+00   -0.42557E+00  7623   0.128E+01    0.117E+02
DAV:   3    -0.403865743440E+03    0.10042E+00   -0.82566E-01  7578   0.839E+00    0.170E+01
DAV:   4    -0.403894960034E+03   -0.29217E-01   -0.46592E-01  7632   0.284E+00    0.152E+01
DAV:   5    -0.403909363358E+03   -0.14403E-01   -0.15457E-01  7632   0.292E+00    0.164E+01
DAV:   6    -0.403907449689E+03    0.19137E-02   -0.43884E-02  7632   0.128E+00    0.868E+00
DAV:   7    -0.403905866688E+03    0.15830E-02   -0.33686E-02  7623   0.128E+00    0.967E+00
DAV:   8    -0.403906503573E+03   -0.63689E-03   -0.11813E-02  7632   0.614E-01    0.113E+01
DAV:   9    -0.403904884686E+03    0.16189E-02   -0.50075E-03  7632   0.479E-01    0.674E+00
DAV:  10    -0.403904395391E+03    0.48929E-03   -0.28927E-03  7632   0.315E-01    0.358E+00
DAV:  11    -0.403904388905E+03    0.64865E-05   -0.15714E-03  7632   0.288E-01    0.253E+00
DAV:  12    -0.403904371348E+03    0.17557E-04   -0.80265E-04  7632   0.197E-01    0.230E+00
DAV:  13    -0.403904195859E+03    0.17549E-03   -0.58954E-04  7623   0.188E-01    0.239E+00
DAV:  14    -0.403904146874E+03    0.48985E-04   -0.38266E-04  6930   0.103E-01    0.157E+00
DAV:  15    -0.403904146066E+03    0.80815E-06   -0.15085E-04  5724   0.106E-01    0.125E+00
DAV:  16    -0.403904137378E+03    0.86876E-05   -0.15326E-04  4851   0.715E-02    0.422E-01
DAV:  17    -0.403904146666E+03   -0.92877E-05   -0.77826E-05  4212   0.869E-02
   1 F= -.40390415E+03 E0= -.40390415E+03  d E =-.714431E-25

Rb5Ca3Sn2H15, as DFT relaxed it:
P1; a 6.411, b 6.588, c 22.356, α 90.3, β 94.9, γ 90.0
Rb 0.841 0.756 0.055
Rb 0.056 0.077 0.798
Rb 0.991 0.101 0.604
Rb 0.932 0.100 0.405
Rb 0.892 0.117 0.205
Rb 0.579 0.265 0.950
Rb 0.527 0.640 0.808
Rb 0.490 0.604 0.605
Rb 0.431 0.597 0.405
Rb 0.367 0.563 0.210
Ca 0.524 0.109 0.706
Ca 0.461 0.101 0.505
Ca 0.405 0.092 0.306
Ca 0.017 0.600 0.704
Ca 0.961 0.600 0.505
Ca 0.899 0.600 0.304
Sn 0.289 0.807 0.961
Sn 0.388 0.013 0.119
Sn 0.030 0.523 0.887
Sn 0.088 0.268 0.053
H 0.750 0.978 0.875
H 0.770 0.849 0.704
H 0.711 0.851 0.505
H 0.649 0.847 0.309
H 0.596 0.421 0.109
H 0.535 0.684 0.949
H 0.776 0.352 0.702
H 0.711 0.351 0.505
H 0.653 0.340 0.306
H 0.182 0.846 0.137
H 0.330 0.966 0.897
H 0.568 0.102 0.805
H 0.488 0.102 0.605
H 0.429 0.101 0.405
H 0.370 0.123 0.199
H 0.248 0.372 0.870
H 0.269 0.357 0.706
H 0.211 0.350 0.506
H 0.154 0.343 0.305
H 0.072 0.450 0.113
H 0.827 0.932 0.899
H 0.268 0.852 0.705
H 0.211 0.850 0.505
H 0.154 0.849 0.305
H 0.678 0.466 0.132
H 0.286 0.415 0.023
H 0.050 0.644 0.811
H 0.993 0.604 0.605
H 0.933 0.597 0.405
H 0.855 0.599 0.206
Rb has 5 to 12 H at 2.69–3.52 Å; Ca has 6 H at 2.19–2.41 Å; Sn has 2 H at 1.78–1.94 Å; H–H contacts of 0.76 Å.

The relaxation of Rb5Ca3Sn2H15 on the coarser k-mesh, printed by the script:
step   energy/eV  volume/Å³  force/(eV/Å)  pressure/GPa  cycles
   1  -445.20588    935.936        0.1715         0.274      12
   2  -445.20487    954.777        0.1819        -0.099       5
   3  -445.22317    944.661        0.2649        -0.081       5
   4   -445.2006    949.585        0.5097        -0.253       5
   5  -445.22493    944.533        0.0994        -0.096      34
   6  -445.22655    941.615        0.3883        -0.014      37
   7  -445.23249    941.681        0.1864        -0.011      31
   8  -445.23388    942.361        0.1937        -0.065      28
   9    -445.235    942.037        0.1067        -0.072      33
  10  -445.23514    941.363        0.0998        -0.063      42
  11  -445.23627    940.691        0.0281        -0.048       5

VASP's OSZICAR for Rb5Ca3Sn2H15, on the final 4×4×1 k-mesh:
       N       E                     dE             d eps       ncg     rms          rms(c)
DAV:   1    -0.445183091922E+03   -0.44518E+03   -0.13663E+01  6240   0.146E+01    0.163E+02
DAV:   2    -0.445328820347E+03   -0.14573E+00   -0.32981E+00  7000   0.104E+01    0.102E+02
DAV:   3    -0.445242512225E+03    0.86308E-01   -0.57860E-01  7000   0.535E+00    0.114E+01
DAV:   4    -0.445263794334E+03   -0.21282E-01   -0.28697E-01  6950   0.215E+00    0.129E+01
DAV:   5    -0.445272428162E+03   -0.86338E-02   -0.93948E-02  7000   0.213E+00    0.140E+01
DAV:   6    -0.445276107153E+03   -0.36790E-02   -0.38328E-02  7000   0.107E+00    0.166E+01
DAV:   7    -0.445279748668E+03   -0.36415E-02   -0.22365E-02  7000   0.103E+00    0.204E+01
DAV:   8    -0.445286411122E+03   -0.66625E-02   -0.22195E-02  6970   0.790E-01    0.293E+01
DAV:   9    -0.445291443025E+03   -0.50319E-02   -0.14547E-02  7000   0.627E-01    0.348E+01
DAV:  10    -0.445296184597E+03   -0.47416E-02   -0.10060E-02  7000   0.470E-01    0.395E+01
DAV:  11    -0.445289441922E+03    0.67427E-02   -0.44573E-03  7000   0.408E-01    0.339E+01
DAV:  12    -0.445276142115E+03    0.13300E-01   -0.11264E-02  6200   0.366E-01    0.190E+01
DAV:  13    -0.445271637506E+03    0.45046E-02   -0.17625E-02  6790   0.308E-01    0.709E+00
DAV:  14    -0.445271548978E+03    0.88528E-04   -0.69466E-03  6640   0.409E-01    0.449E+00
DAV:  15    -0.445271516517E+03    0.32461E-04   -0.59687E-03  5410   0.241E-01    0.813E-01
DAV:  16    -0.445271672216E+03   -0.15570E-03   -0.38628E-03  6110   0.296E-01    0.854E-01
DAV:  17    -0.445271826310E+03   -0.15409E-03   -0.20930E-03  5380   0.179E-01    0.137E+00
DAV:  18    -0.445271762376E+03    0.63934E-04   -0.83953E-04  5600   0.177E-01    0.699E-01
DAV:  19    -0.445271755101E+03    0.72750E-05   -0.31933E-04  4550   0.112E-01    0.397E-01
DAV:  20    -0.445271720103E+03    0.34998E-04   -0.20842E-04  4980   0.116E-01    0.899E-02
DAV:  21    -0.445271723483E+03   -0.33793E-05   -0.11341E-04  4210   0.656E-02
   1 F= -.44527172E+03 E0= -.44527172E+03  d E =-.282193E-34

Rb6Ca3Sn2H16, as DFT relaxed it:
P1; a 4.558, b 9.056, c 26.455, α 80.2, β 85.7, γ 89.8
Rb 0.550 0.377 0.560
Rb 0.281 0.361 0.241
Rb 0.409 0.210 0.896
Rb 0.480 0.296 0.724
Rb 0.332 0.089 0.074
Rb 0.554 0.883 0.552
Rb 0.111 0.243 0.438
Rb 0.240 0.840 0.286
Rb 0.408 0.711 0.896
Rb 0.480 0.796 0.724
Rb 0.344 0.665 0.066
Rb 0.103 0.629 0.443
Ca 0.874 0.921 0.980
Ca 0.017 0.088 0.637
Ca 0.945 0.003 0.809
Ca 0.872 0.416 0.983
Ca 0.016 0.590 0.638
Ca 0.944 0.503 0.811
Sn 0.831 0.369 0.132
Sn 0.715 0.481 0.337
Sn 0.783 0.064 0.192
Sn 0.648 0.958 0.393
H 0.596 0.432 0.453
H 0.813 0.304 0.071
H 0.015 0.338 0.640
H 0.386 0.084 0.201
H 0.817 0.140 0.250
H 0.598 0.076 0.442
H 0.516 0.087 0.638
H 0.778 0.663 0.353
H 0.944 0.253 0.810
H 0.980 0.045 0.723
H 0.761 0.569 0.268
H 0.055 0.136 0.549
H 0.444 0.004 0.809
H 0.375 0.920 0.979
H 0.909 0.957 0.894
H 0.876 0.172 0.978
H 0.584 0.802 0.445
H 0.837 0.880 0.065
H 0.016 0.839 0.638
H 0.219 0.707 0.182
H 0.230 0.357 0.124
H 0.323 0.520 0.335
H 0.515 0.590 0.639
H 0.037 0.948 0.405
H 0.944 0.753 0.810
H 0.980 0.547 0.724
H 0.384 0.699 0.182
H 0.053 0.631 0.551
H 0.443 0.502 0.811
H 0.370 0.419 0.987
H 0.907 0.463 0.897
H 0.872 0.665 0.984
Rb has 6 to 12 H at 2.68–3.47 Å; Ca has 6 H at 2.22–2.36 Å; Sn has 2 or 3 H at 1.80–1.86 Å; H–H contacts of 0.75 Å.

The relaxation of Rb6Ca3Sn2H16 on the coarser k-mesh, printed by the script:
step   energy/eV  volume/Å³  force/(eV/Å)  pressure/GPa  cycles
   1  -485.01086   1066.634        0.1838          0.24      15
   2  -485.01389   1088.107        0.1873        -0.094      77
   3  -485.03451   1077.815        0.0546        -0.063      29
   4   -485.0364   1076.711        0.0181        -0.036      28
   5  -485.13701   1076.711        0.1053         -0.05      17
   6  -485.12036   1055.317        0.1142         0.299       5
   7  -485.14833   1072.917        0.0395        -0.008      43

VASP's OSZICAR for Rb6Ca3Sn2H16, on the final 5×3×1 k-mesh:
       N       E                     dE             d eps       ncg     rms          rms(c)
DAV:   1    -0.485054261926E+03   -0.48505E+03   -0.15608E+01  5420   0.156E+01    0.177E+02
DAV:   2    -0.485219797336E+03   -0.16554E+00   -0.40519E+00  6080   0.121E+01    0.111E+02
DAV:   3    -0.485114690600E+03    0.10511E+00   -0.72711E-01  6080   0.618E+00    0.111E+01
DAV:   4    -0.485137483995E+03   -0.22793E-01   -0.32006E-01  6060   0.250E+00    0.112E+01
DAV:   5    -0.485143895785E+03   -0.64118E-02   -0.10014E-01  6080   0.228E+00    0.447E+00
DAV:   6    -0.485145491748E+03   -0.15960E-02   -0.29988E-02  6080   0.116E+00    0.118E+00
DAV:   7    -0.485146977011E+03   -0.14853E-02   -0.17970E-02  6080   0.916E-01    0.289E+00
DAV:   8    -0.485147502712E+03   -0.52570E-03   -0.86305E-03  6080   0.655E-01    0.365E-01
DAV:   9    -0.485147815209E+03   -0.31250E-03   -0.41763E-03  6080   0.428E-01    0.285E-01
DAV:  10    -0.485148022779E+03   -0.20757E-03   -0.22108E-03  6080   0.335E-01    0.128E-01
DAV:  11    -0.485148129985E+03   -0.10721E-03   -0.11931E-03  6080   0.240E-01    0.134E-01
DAV:  12    -0.485148190213E+03   -0.60228E-04   -0.68778E-04  5720   0.183E-01    0.139E-01
DAV:  13    -0.485148207684E+03   -0.17471E-04   -0.38530E-04  5010   0.139E-01    0.292E-01
DAV:  14    -0.485148228989E+03   -0.21304E-04   -0.20581E-04  3920   0.101E-01    0.319E-02
DAV:  15    -0.485148241271E+03   -0.12282E-04   -0.10761E-04  3350   0.812E-02
   1 F= -.48514824E+03 E0= -.48514824E+03  d E =-.138211E-19

Rb2CaSnH6, as DFT relaxed it:
P1; a 7.894, b 7.897, c 13.364, α 94.6, β 95.9, γ 111.2
Rb 0.248 0.831 0.117
Rb 0.032 0.828 0.631
Rb 0.447 0.749 0.381
Rb 0.452 0.536 0.883
Rb 0.754 0.338 0.112
Rb 0.523 0.322 0.625
Rb 0.958 0.269 0.368
Rb 0.944 0.025 0.886
Ca 0.250 0.346 0.115
Ca 0.437 0.040 0.884
Ca 0.748 0.843 0.121
Ca 0.936 0.534 0.872
Sn 0.526 0.849 0.669
Sn 0.911 0.747 0.346
Sn 0.038 0.326 0.651
Sn 0.437 0.235 0.326
H 0.714 0.913 0.599
H 0.608 0.933 0.991
H 0.858 0.682 0.009
H 0.276 0.009 0.331
H 0.399 0.930 0.576
H 0.498 0.591 0.107
H 0.185 0.795 0.892
H 0.343 0.335 0.423
H 0.422 0.625 0.600
H 0.145 0.497 0.224
H 0.278 0.148 0.779
H 0.077 0.684 0.419
H 0.870 0.258 0.738
H 0.099 0.419 0.981
H 0.358 0.178 0.015
H 0.738 0.613 0.417
H 0.899 0.431 0.583
H 0.005 0.090 0.122
H 0.684 0.298 0.892
H 0.954 0.943 0.436
H 0.144 0.536 0.739
H 0.640 0.993 0.232
H 0.772 0.647 0.768
H 0.601 0.211 0.419
Rb has 7 to 10 H at 2.78–3.48 Å; Ca has 5 or 7 H at 2.21–2.56 Å; Sn has 3 H at 1.77–1.82 Å.

The relaxation of Rb2CaSnH6 on the coarser k-mesh, printed by the script:
step   energy/eV  volume/Å³  force/(eV/Å)  pressure/GPa  cycles
   1   -364.2149    761.239        0.2176         0.255      18
   2  -364.20965    776.563        0.2255        -0.056      24
   3  -364.23141    766.362        0.0353        -0.053      26

VASP's OSZICAR for Rb2CaSnH6, on the final 3×3×2 k-mesh:
       N       E                     dE             d eps       ncg     rms          rms(c)
DAV:   1    -0.364158040557E+03   -0.36416E+03   -0.11608E+01  5272   0.200E+01    0.153E+02
DAV:   2    -0.364285403724E+03   -0.12736E+00   -0.29882E+00  5760   0.158E+01    0.994E+01
DAV:   3    -0.364213864981E+03    0.71539E-01   -0.64901E-01  5720   0.102E+01    0.187E+01
DAV:   4    -0.364229537439E+03   -0.15672E-01   -0.31781E-01  5760   0.276E+00    0.123E+01
DAV:   5    -0.364246110884E+03   -0.16573E-01   -0.12846E-01  5760   0.243E+00    0.206E+01
DAV:   6    -0.364251372226E+03   -0.52613E-02   -0.58389E-02  5760   0.132E+00    0.245E+01
DAV:   7    -0.364254192395E+03   -0.28202E-02   -0.29877E-02  5760   0.114E+00    0.258E+01
DAV:   8    -0.364273026136E+03   -0.18834E-01   -0.39731E-02  5648   0.115E+00    0.348E+01
DAV:   9    -0.364235810893E+03    0.37215E-01   -0.81172E-02  5256   0.182E+00    0.129E+01
DAV:  10    -0.364236798304E+03   -0.98741E-03   -0.14942E-02  5576   0.870E-01    0.112E+01
DAV:  11    -0.364237345883E+03   -0.54758E-03   -0.59970E-03  5752   0.548E-01    0.881E+00
DAV:  12    -0.364237557902E+03   -0.21202E-03   -0.31633E-03  5760   0.282E-01    0.719E+00
DAV:  13    -0.364237708533E+03   -0.15063E-03   -0.15751E-03  5400   0.215E-01    0.647E+00
DAV:  14    -0.364237395131E+03    0.31340E-03   -0.23768E-03  5712   0.198E-01    0.331E+00
DAV:  15    -0.364237375215E+03    0.19916E-04   -0.18735E-03  4728   0.206E-01    0.153E+00
DAV:  16    -0.364237486044E+03   -0.11083E-03   -0.12567E-03  4296   0.145E-01    0.798E-01
DAV:  17    -0.364237571158E+03   -0.85113E-04   -0.89403E-04  3864   0.144E-01    0.116E-01
DAV:  18    -0.364237627640E+03   -0.56482E-04   -0.55637E-04  3480   0.106E-01    0.220E-01
DAV:  19    -0.364237655167E+03   -0.27527E-04   -0.32432E-04  2904   0.969E-02    0.350E-01
DAV:  20    -0.364237659944E+03   -0.47769E-05   -0.15786E-04  2696   0.741E-02    0.322E-01
DAV:  21    -0.364237660599E+03   -0.65498E-06   -0.72709E-05  2640   0.623E-02
   1 F= -.36423766E+03 E0= -.36423766E+03  d E =-.241966E-34

RbH, as DFT relaxed it:
Fm-3m; a 5.955, b 5.955, c 5.955, α 90.0, β 90.0, γ 90.0
Rb 4b 0.500 0.000 0.000
H 4a 0.000 0.000 0.000
Rb has 6 H at 2.98 Å.

The relaxation of RbH on the coarser k-mesh, printed by the script:
step  energy/eV  volume/Å³  force/(eV/Å)  pressure/GPa  cycles
   1  -19.82947     54.221             0        -0.342       7
   2  -19.83082     53.143             0        -0.102      11
   3   -19.8309     52.795             0         -0.02      10

VASP's OSZICAR for RbH, on the final 7×7×7 k-mesh:
       N       E                     dE             d eps       ncg     rms          rms(c)
DAV:   1    -0.198299665491E+02   -0.19830E+02   -0.23720E-01  1328   0.146E+00    0.726E+00
DAV:   2    -0.198305303697E+02   -0.56382E-03   -0.28124E-02  1984   0.461E-01    0.305E+00
DAV:   3    -0.198308704140E+02   -0.34004E-03   -0.82600E-03  1888   0.212E-01    0.361E+00
DAV:   4    -0.198311683169E+02   -0.29790E-03   -0.75408E-03  1952   0.165E-01    0.445E+00
DAV:   5    -0.198307889438E+02    0.37937E-03   -0.36602E-03  1968   0.142E-01    0.109E-01
DAV:   6    -0.198308037908E+02   -0.14847E-04   -0.12702E-05  2048   0.128E-02    0.103E-01
DAV:   7    -0.198308031911E+02    0.59965E-06   -0.81599E-07  1872   0.219E-03
   1 F= -.19830803E+02 E0= -.19830803E+02  d E =-.141753E-44

Rb10CaSn12, as DFT relaxed it:
I-43m; a 12.313, b 12.313, c 12.313, α 90.0, β 90.0, γ 90.0
Rb 12d 0.500 0.000 0.250
Rb 8c 0.204 0.796 0.204
Ca 2a 0.000 0.000 0.000
Sn 24g 0.417 0.756 0.417
Rb has 12 or 16 neighbours at 3.75–4.46 Å; Ca has 16 neighbours at 3.47–4.34 Å; Sn has 9 neighbours at 2.90–3.88 Å.

The relaxation of Rb10CaSn12 on the coarser k-mesh, printed by the script:
step   energy/eV  volume/Å³  force/(eV/Å)  pressure/GPa  cycles
   1  -471.43835    949.991        0.1365        -0.249      23
   2  -471.45729    931.118        0.1377         0.096      28
   3  -471.47714    931.451        0.0315         0.085      22
   4  -471.47654     936.04        0.0096        -0.084      26
   5  -471.47746    933.426        0.0037         0.009      22

VASP's OSZICAR for Rb10CaSn12, on the final 3×3×3 k-mesh:
       N       E                     dE             d eps       ncg     rms          rms(c)
DAV:   1    -0.471392424001E+03   -0.47139E+03   -0.92188E+00  2152   0.194E+01    0.844E+01
DAV:   2    -0.471479794122E+03   -0.87370E-01   -0.13859E+00  2624   0.774E+00    0.558E+01
DAV:   3    -0.471508691061E+03   -0.28897E-01   -0.50763E-01  2608   0.404E+00    0.165E+01
DAV:   4    -0.471511488316E+03   -0.27973E-02   -0.18600E-01  2608   0.274E+00    0.117E+01
DAV:   5    -0.471516333839E+03   -0.48455E-02   -0.78941E-02  2624   0.127E+00    0.135E+00
DAV:   6    -0.471517654289E+03   -0.13205E-02   -0.16529E-02  2624   0.739E-01    0.282E+00
DAV:   7    -0.471518850360E+03   -0.11961E-02   -0.13886E-02  2576   0.498E-01    0.356E+00
DAV:   8    -0.471519007335E+03   -0.15697E-03   -0.64594E-03  2624   0.412E-01    0.118E+00
DAV:   9    -0.471519232769E+03   -0.22543E-03   -0.26904E-03  2624   0.232E-01    0.108E+00
DAV:  10    -0.471519353895E+03   -0.12113E-03   -0.14368E-03  2624   0.194E-01    0.758E-01
DAV:  11    -0.471519390144E+03   -0.36249E-04   -0.74046E-04  2400   0.125E-01    0.391E-02
DAV:  12    -0.471519428509E+03   -0.38365E-04   -0.41533E-04  2056   0.983E-02    0.185E-01
DAV:  13    -0.471519457292E+03   -0.28783E-04   -0.23721E-04  1672   0.789E-02    0.128E-01
DAV:  14    -0.471519470449E+03   -0.13157E-04   -0.12880E-04  1344   0.614E-02    0.397E-02
DAV:  15    -0.471519479853E+03   -0.94040E-05   -0.76089E-05  1208   0.548E-02    0.312E-02
DAV:  16    -0.471519485261E+03   -0.54070E-05   -0.48981E-05  1112   0.450E-02
   1 F= -.47151949E+03 E0= -.47151949E+03  d E =-.474872E-36

RbSn2, as DFT relaxed it:
C2/m; a 12.142, b 4.751, c 8.772, α 90.0, β 122.8, γ 90.0
Rb 4i 0.940 0.500 0.657
Sn 4i 0.201 0.000 0.762
Sn 4i 0.362 0.500 0.954
Rb has 4 neighbours at 3.49–3.75 Å; Sn has 8 or 9 neighbours at 2.95–4.31 Å.

The relaxation of RbSn2 on the coarser k-mesh, printed by the script:
step   energy/eV  volume/Å³  force/(eV/Å)  pressure/GPa  cycles
   1  -130.51456    219.463        0.1292        -0.635      12
   2  -130.52431    215.097        0.1436        -0.245      13
   3  -130.53553    212.108        0.1261         0.095      19
   4  -130.54562    212.091        0.0388         0.075      24
   5  -130.54631    212.636        0.0111         -0.01      27

VASP's OSZICAR for RbSn2, on the final 6×4×3 k-mesh:
       N       E                     dE             d eps       ncg     rms          rms(c)
DAV:   1    -0.130538878383E+03   -0.13054E+03   -0.25778E+00  6752   0.209E+01    0.524E+01
DAV:   2    -0.130586116619E+03   -0.47238E-01   -0.48626E-01  7424   0.728E+00    0.384E+01
DAV:   3    -0.130615812942E+03   -0.29696E-01   -0.35025E-01  7072   0.490E+00    0.490E+01
DAV:   4    -0.130579014061E+03    0.36799E-01   -0.36236E-01  7104   0.475E+00    0.630E+00
DAV:   5    -0.130583938859E+03   -0.49248E-02   -0.29137E-02  6736   0.180E+00    0.484E+00
DAV:   6    -0.130584883614E+03   -0.94475E-03   -0.14597E-02  7544   0.868E-01    0.283E-01
DAV:   7    -0.130585097262E+03   -0.21365E-03   -0.21960E-03  7088   0.268E-01    0.400E-01
DAV:   8    -0.130585144432E+03   -0.47170E-04   -0.65453E-04  7544   0.164E-01    0.140E+00
DAV:   9    -0.130585106215E+03    0.38217E-04   -0.19235E-04  6992   0.796E-02    0.701E-01
DAV:  10    -0.130585080940E+03    0.25275E-04   -0.81526E-05  6240   0.459E-02    0.518E-02
DAV:  11    -0.130585079500E+03    0.14402E-05   -0.13116E-05  4120   0.345E-02
   1 F= -.13058508E+03 E0= -.13058502E+03  d E =-.124160E-03

Sn, as DFT relaxed it:
Fd-3m (origin choice 1); a 6.544, b 6.544, c 6.544, α 90.0, β 90.0, γ 90.0
Sn 8a 0.500 0.000 0.500
Sn has 4 neighbours at 2.83 Å.

The relaxation of Sn on the coarser k-mesh, printed by the script:
step  energy/eV  volume/Å³  force/(eV/Å)  pressure/GPa  cycles
   1  -48.57804     71.139             0        -0.654      14
   2  -48.58011     69.725             0         0.218      12
   3  -48.58028     70.062             0         0.001      14

VASP's OSZICAR for Sn, on the final 9×9×9 k-mesh:
       N       E                     dE             d eps       ncg     rms          rms(c)
DAV:   1    -0.485970211314E+02   -0.48597E+02   -0.60300E-01  2976   0.164E+01    0.584E-01
DAV:   2    -0.486042666966E+02   -0.72456E-02   -0.38818E-02  3168   0.290E+00    0.401E-01
DAV:   3    -0.486097991851E+02   -0.55325E-02   -0.14732E-02  2928   0.149E+00    0.181E-01
DAV:   4    -0.486102419720E+02   -0.44279E-03   -0.28128E-03  2960   0.611E-01    0.309E-02
DAV:   5    -0.486102638534E+02   -0.21881E-04   -0.28416E-04  3456   0.176E-01    0.381E-02
DAV:   6    -0.486102612181E+02    0.26353E-05   -0.11530E-06  2976   0.160E-02    0.360E-02
DAV:   7    -0.486102214446E+02    0.39773E-04   -0.11948E-05  2960   0.109E-01    0.552E-03
DAV:   8    -0.486102307682E+02   -0.93236E-05   -0.28069E-06  3120   0.652E-02    0.463E-03
DAV:   9    -0.486102284939E+02    0.22743E-05   -0.89901E-08  2064   0.985E-03    0.262E-03
DAV:  10    -0.486102291471E+02   -0.65319E-06   -0.61877E-08  1952   0.871E-03    0.159E-03
DAV:  11    -0.486102281164E+02    0.10307E-05   -0.21577E-08  1872   0.566E-03    0.164E-04
DAV:  12    -0.486102280390E+02    0.77396E-07   -0.12748E-08  1824   0.137E-03
   1 F= -.48610228E+02 E0= -.48609965E+02  d E =-.526830E-03
